# Phonons of SiPb2Se4 in DFT: TiSi3PbSe9

Calculated with VASP (r²SCAN+rVV10) and phonopy.

## The displacements

| Run | Atom | Displacement (Å) | Energy above the undisplaced cell (meV) | Restoring force over displacement (eV/Å²) | Electronic steps |
| --- | --- | --- | --- | --- | --- |
| 1 | Si 1 | 0.0152 0.0130 0.0001 | 3.10 | 14.970 | 10 |
| 2 | Si 1 | −0.0152 0.0130 −0.0001 | 3.00 | 15.103 | 10 |
| 3 | Si 1 | −0.0061 0.0000 0.0190 | 3.15 | 15.016 | 10 |
| 4 | Se 9 | 0.0152 0.0130 0.0001 | 1.26 | 7.018 | 10 |
| 5 | Se 9 | −0.0152 0.0130 −0.0001 | 2.10 | 7.596 | 10 |
| 6 | Se 9 | −0.0061 0.0000 0.0190 | 0.78 | 3.839 | 10 |
| 7 | Se 17 | 0.0152 0.0130 0.0001 | 1.33 | 6.067 | 10 |
| 8 | Se 17 | −0.0152 0.0130 −0.0001 | 1.04 | 5.264 | 10 |
| 9 | Se 17 | −0.0061 0.0000 0.0190 | 1.51 | 8.495 | 10 |
| 10 | Se 25 | 0.0152 0.0130 0.0001 | 1.36 | 6.749 | 10 |
| 11 | Se 25 | −0.0152 0.0130 −0.0001 | 1.42 | 7.101 | 10 |
| 12 | Se 25 | −0.0061 0.0000 0.0190 | 0.04 | 4.913 | 10 |
| 13 | Se 33 | 0.0152 0.0130 0.0001 | 1.11 | 6.812 | 10 |
| 14 | Se 33 | −0.0152 0.0130 −0.0001 | 0.86 | 6.379 | 10 |
| 15 | Se 33 | −0.0061 0.0000 0.0190 | 1.33 | 8.575 | 10 |
| 16 | Pb 41 | 0.0152 0.0130 0.0001 | 0.43 | 4.218 | 10 |
| 17 | Pb 41 | −0.0152 0.0130 −0.0001 | 0.32 | 3.186 | 10 |
| 18 | Pb 41 | −0.0061 0.0000 0.0190 | 1.22 | 3.633 | 10 |
| 19 | Pb 49 | 0.0152 0.0130 0.0001 | 0.60 | 2.703 | 10 |
| 20 | Pb 49 | −0.0152 0.0130 −0.0001 | 0.34 | 3.639 | 10 |
| 21 | Pb 49 | −0.0061 0.0000 0.0190 | 0.73 | 3.396 | 10 |
| 22 | Si 1 | −0.0152 −0.0130 −0.0001 | 2.87 | 14.888 | 10 |
| 23 | Si 1 | 0.0152 −0.0130 0.0001 | 3.02 | 15.032 | 10 |
| 24 | Si 1 | 0.0061 0.0000 −0.0190 | 2.82 | 14.840 | 10 |
| 25 | Se 9 | −0.0152 −0.0130 −0.0001 | 1.59 | 7.226 | 10 |
| 26 | Se 9 | 0.0152 −0.0130 0.0001 | 0.90 | 7.394 | 10 |
| 27 | Se 9 | 0.0061 0.0000 −0.0190 | 0.73 | 3.701 | 10 |
| 28 | Se 17 | −0.0152 −0.0130 −0.0001 | 1.11 | 6.134 | 10 |
| 29 | Se 17 | 0.0152 −0.0130 0.0001 | 1.07 | 5.302 | 10 |
| 30 | Se 17 | 0.0061 0.0000 −0.0190 | 1.82 | 8.197 | 10 |
| 31 | Se 25 | −0.0152 −0.0130 −0.0001 | 1.37 | 6.895 | 10 |
| 32 | Se 25 | 0.0152 −0.0130 0.0001 | 1.45 | 7.269 | 10 |
| 33 | Se 25 | 0.0061 0.0000 −0.0190 | 1.92 | 4.913 | 10 |
| 34 | Se 33 | −0.0152 −0.0130 −0.0001 | 1.58 | 6.636 | 10 |
| 35 | Se 33 | 0.0152 −0.0130 0.0001 | 1.72 | 6.519 | 10 |
| 36 | Se 33 | 0.0061 0.0000 −0.0190 | 2.18 | 8.980 | 10 |
| 37 | Pb 41 | −0.0152 −0.0130 −0.0001 | 1.29 | 4.405 | 10 |
| 38 | Pb 41 | 0.0152 −0.0130 0.0001 | 0.97 | 3.314 | 10 |
| 39 | Pb 41 | 0.0061 0.0000 −0.0190 | 0.23 | 3.612 | 10 |
| 40 | Pb 49 | −0.0152 −0.0130 −0.0001 | 0.49 | 2.769 | 10 |
| 41 | Pb 49 | 0.0152 −0.0130 0.0001 | 1.14 | 3.756 | 10 |
| 42 | Pb 49 | 0.0061 0.0000 −0.0190 | 0.65 | 3.547 | 10 |

## The run that the report quotes

```
DAV:   4    -0.144632395974E+04    0.72326E-02   -0.14727E-01  7072   0.778E-01    0.526E-01
DAV:   5    -0.144632329111E+04    0.66863E-03   -0.10392E-02  7512   0.251E-01    0.175E-01
DAV:   6    -0.144632299549E+04    0.29562E-03   -0.30841E-03  7392   0.114E-01    0.497E-02
DAV:   7    -0.144632302635E+04   -0.30860E-04   -0.44272E-04  7040   0.479E-02    0.402E-02
DAV:   8    -0.144632301938E+04    0.69655E-05   -0.32630E-05  5584   0.147E-02    0.134E-02
DAV:   9    -0.144632300872E+04    0.10660E-04   -0.45688E-05  5872   0.159E-02    0.463E-03
DAV:  10    -0.144632301013E+04   -0.14046E-05   -0.56888E-06  4000   0.584E-03
   1 F= -.14463230E+04 E0= -.14463230E+04  d E =-.396172E-67
```

```
  FREE ENERGIE OF THE ION-ELECTRON SYSTEM (eV)
  ---------------------------------------------------
  free  energy   TOTEN  =     -1446.32301013 eV

  energy  without entropy=    -1446.32301013  energy(sigma->0) =    -1446.32301013
 POSITION                                       TOTAL-FORCE (eV/Angst)
 -----------------------------------------------------------------------------------
     -7.48813      9.02833      4.63411         0.085279     -0.019981     -0.296435
      1.05773      9.02833      4.65595        -0.005317     -0.003670     -0.011783
      5.38155      5.39864      1.88793         0.005361     -0.003612      0.009367
     -3.15816      5.39864      1.84706         0.003752     -0.004020      0.008836
      3.28112      5.49041      8.39094         0.007301      0.004927      0.008925
     -5.25859      5.49041      8.35007         0.004061      0.004581      0.009372
     -9.58241      9.12010     11.11809        -0.003877      0.002750     -0.007169
     -1.04270      9.12010     11.15896        -0.003394      0.004011     -0.009250
     -5.53864      9.17715      5.78428         0.050224     -0.020515      0.044419
      3.00107      9.17715      5.82515         0.025305     -0.018308      0.009071
      3.43821      5.54747      0.71873        -0.025129     -0.017132     -0.007732
     -5.10150      5.54747      0.67786        -0.024165     -0.018820     -0.007917
      1.33777      5.34159      7.22174        -0.027582      0.015902     -0.007488
     -7.20193      5.34159      7.18087        -0.024943      0.017748     -0.006736
     -7.63907      8.97128     12.28729         0.025838      0.017225      0.003922
      0.90064      8.97128     12.32816         0.024145      0.016893      0.006761
     -9.63707      7.47465      9.53118        -0.004029     -0.003896      0.005542
     -1.09736      7.47465      9.57205        -0.004617     -0.004287      0.006444
     -5.20393     11.10434      9.93698        -0.000674     -0.008254     -0.009001
     -5.20393      3.84497      9.93698         0.007002     -0.006768     -0.007791
      5.43621      7.04409      3.47484         0.000232      0.003325     -0.005906
     -3.10350      7.04409      3.43397         0.007308      0.002339     -0.004919
      1.00307      3.41440      3.06904        -0.012444     -0.060766      0.103352
      1.00307     10.67377      3.06904        -0.003905      0.003268      0.008581
     -5.20247      7.44830      9.50089        -0.001386      0.001174      0.049124
      3.33723      7.44830      9.54175        -0.001151      0.000759      0.048415
     -1.09882      3.81862     10.00814         0.001243      0.000543     -0.051834
     -1.09882     11.07799     10.00814         0.000459      0.000927     -0.049616
      1.00161      7.07044      3.50513        -0.000269     -0.003743     -0.047455
     -7.53810      7.07044      3.46427        -0.004476      0.062876      0.002343
     -3.10204     10.70012      2.99788        -0.001388     -0.001489      0.049309
     -3.10204      3.44075      2.99788        -0.002441     -0.001333      0.050042
     -2.91188      1.64937     12.45737        -0.005792      0.025513      0.017450
     -2.91188      8.90874     12.45737        -0.007039      0.025838      0.018557
     -3.38942     12.53843      7.05166         0.007471      0.026533     -0.015342
     -3.38942      5.27906      7.05166         0.006932      0.026752     -0.017787
     -1.28899     12.86937      0.54865         0.005455     -0.028537     -0.020702
     -1.28899      5.61000      0.54865         0.005733     -0.026089     -0.019886
     -0.81144      1.98031      5.95436        -0.111845     -0.030794      0.102003
     -0.81144      9.23968      5.95436        -0.005768     -0.028797      0.021170
     -1.04685      8.26812      1.80052         0.003593      0.029274     -0.023919
     -1.04685      1.00875      1.80052         0.016851      0.031936     -0.015347
     -1.05358      4.63843      4.70250         0.006668      0.043611      0.004027
     -1.05358     11.89780      4.70250         0.002308      0.032988      0.020320
     -3.15401      6.25062     11.20551        -0.002546     -0.027695      0.024905
     -3.15401     13.50999     11.20551        -0.002522     -0.027601      0.025569
     -3.14728      9.88031      8.30353         0.004317     -0.027635     -0.023131
     -3.14728      2.62094      8.30353        -0.004815     -0.024609     -0.015969
     -5.28104      8.33393      1.65617        -0.027721      0.016032      0.005327
      3.25866      8.33393      1.69703        -0.014216      0.012993     -0.006462
      3.18061      4.70425      4.84684         0.005391      0.016156     -0.006426
     -5.35910      4.70425      4.80598         0.009691      0.015668      0.002859
      1.08018      6.18481     11.34986         0.014755     -0.012760      0.009387
     -7.45953      6.18481     11.30899         0.014578     -0.012914      0.009086
     -7.38147      9.81450      8.15918        -0.002695     -0.004941      0.019598
      1.15823      9.81450      8.20004        -0.015109     -0.013579     -0.008079
 -----------------------------------------------------------------------------------
    total drift:                               -0.000002      0.000153     -0.000126
```

## Frequencies at the wave vectors that the supercell holds, in THz

(0.500, 0.500, 0.000): 0.81 0.81 0.87 0.87 0.94 0.94 1.03 1.03 1.15 1.15 1.25 1.25 1.28 1.28 1.36 1.36 1.55 1.55 1.65 1.65 1.76 1.76 1.89 1.89 2.26 2.26 2.35 2.35 2.50 2.50 2.56 2.56 2.74 2.74 2.84 2.84 3.02 3.02 3.08 3.08 3.23 3.23 3.25 3.25 3.38 3.38 3.51 3.51 3.57 3.57 3.76 3.76 3.98 3.98 4.15 4.15 4.32 4.32 4.35 4.35 4.52 4.52 4.66 4.66 4.76 4.76 4.80 4.80 6.56 6.56 6.60 6.60 12.12 12.12 12.16 12.16 12.38 12.38 12.55 12.55 12.64 12.64 12.89 12.89

Further known sources of error: the phonons' missing dipole–dipole term.
